# Local structure and the atoms' vibrations: Sr3V5F26, polymorph S10

The nominal charges in Sr3V5F26 are Sr +2, V +4 and F -1.

Local structure and the atoms' vibrations of polymorph S10: near contacts, from the learned potential's harmonic phonons
| Pair | Contacts in the primitive cell | Mean length (Å) | Static variance (Å²) | Thermal σ² at 20 K (Å²) | At 300 K | Range of lengths (Å) | Range of σ² at 300 K |
| --- | --- | --- | --- | --- | --- | --- | --- |
| V–F | 30 | 1.846 | 0.0076 | 0.0022 | 0.0028 | 1.732 to 2.012 | 0.0018 to 0.0049 |
| Sr–F | 22 | 2.517 | 0.0087 | 0.0044 | 0.0124 | 2.336 to 2.654 | 0.0057 to 0.0228 |

The atoms' vibrations in S10, where β is the reduced partition function ratio for a nominal isotope one unit heavier than the element's mean mass
| Element | Kinetic energy at 300 K (meV) | Mean force constant (N/m) | 1000 ln β per mass unit at 300 K | At 600 K |
| --- | --- | --- | --- | --- |
| F | 47.93 | 153 | 17.70 | 4.78 |
| V | 51.80 | 598 | 9.70 | 2.66 |
| Sr | 40.25 | 104 | 0.64 | 0.16 |

Limits and warnings
The motion is harmonic, so the peaks are symmetric. These values have no error bar of their own. In a shaken cell the potential's harmonic forces are 0.90 times r²SCAN+rVV10's (with parallel spins, and U = 4.50 eV on V, from the calculation of U), and σ² goes as the inverse square root of that ratio when cold and as its inverse when hot.
The potential has no spins, so magnetic order, its heat capacity and its coupling to the lattice are left out.
In S10 50% of the rms force at 600 K isn't harmonic, so its values at that temperature and above are rough.
For Sr in S10 46% of the rms force isn't harmonic at 300 K, so that element's motion is rough from there.
No separate long-range electric term is added to the phonons, so the splitting of longitudinal from transverse optical modes is missing at Γ and rough near it.

Wall time and hardware
The phonons, the pair distributions and the neutron spectra together, in the learned potential, for S10 (34 atoms in the cell): 60 s on one H100 and 20 CPU cores, both shared with up to five other calculations.
